# A search for the first decomposition for S1: CsRbAgBrF2

Its self-consistent runs, the preliminary ones and those for corrections included. Energies and band edges depend on the cutoff and k-points, and different programs and functionals share no zero
| Program | Functional | Cutoff (eV) | Cell | Å³/atom | k-points | Energy (eV) | Pressure (GPa) | Largest force (eV/Å) |
| --- | --- | --- | --- | --- | --- | --- | --- | --- |
| VASP | r2scan+rvv10 (spin) | 500 | Ag1Br1 | 24.320 | 10 | −32.67743 |  | 0.0000 |
| VASP | r2scan+rvv10 | 600 | Ag1Br1 | 23.739 | 8 | −32.68647 | 0.017 | 0.0000 |
| VASP | r2scan+rvv10 | 600 | Ag1Br1 | 23.739 | 22 | −32.70513 | −0.200 | 0.0000 |
| VASP | r2scan+rvv10 (spin) | 500 | Cs1F1 | 27.188 | 10 | −34.88713 |  | 0.0000 |
| VASP | r2scan+rvv10 | 600 | Cs1F1 | 26.352 | 8 | −34.88631 | 0.009 | 0.0000 |
| VASP | r2scan+rvv10 | 600 | Cs1F1 | 26.352 | 20 | −34.88631 | 0.047 | 0.0000 |
| VASP | r2scan+rvv10 (spin) | 500 | Rb1F1 | 22.331 | 10 | −24.49801 |  | 0.0000 |
| VASP | r2scan+rvv10 | 600 | Rb1F1 | 21.888 | 8 | −24.49713 | 0.018 | 0.0000 |
| VASP | r2scan+rvv10 | 600 | Rb1F1 | 21.888 | 22 | −24.49719 | 0.025 | 0.0000 |
| VASP | r2scan+rvv10 (spin) | 500 | Ag2Br2 | 24.278 | 22 | −65.35922 |  | 0.0236 |
| VASP | r2scan+rvv10 | 600 | Ag2Br2 | 23.610 | 14 | −65.40734 | 0.035 | 0.0174 |
| VASP | r2scan+rvv10 | 600 | Ag2Br2 | 23.610 | 67 | −65.41058 | 0.064 | 0.0176 |
| VASP | r2scan+rvv10 (spin) | 500 | Cs5Rb1F6 | 26.405 | 10 | −198.88842 |  | 0.0123 |
| VASP | r2scan+rvv10 | 600 | Cs5Rb1F6 | 25.615 | 8 | −198.88470 | 0.022 | 0.0012 |
| VASP | r2scan+rvv10 | 600 | Cs5Rb1F6 | 25.615 | 24 | −198.88489 | 0.001 | 0.0012 |
| VASP | r2scan+rvv10 (spin) | 500 | Cs1Rb5F6 | 23.063 | 10 | −157.31186 |  | 0.0134 |
| VASP | r2scan+rvv10 | 600 | Cs1Rb5F6 | 22.605 | 7 | −157.31624 | 0.054 | 0.0156 |
| VASP | r2scan+rvv10 | 600 | Cs1Rb5F6 | 22.605 | 30 | −157.31654 | 0.062 | 0.0158 |
| VASP | r2scan+rvv10 (spin) | 500 | Ag2F1 | 14.834 | 24 | −42.90805 |  | 0.1391 |
| VASP | r2scan+rvv10 | 600 | Ag2F1 | 14.563 | 28 | −42.88066 | 0.032 | 0.0129 |
| VASP | r2scan+rvv10 (spin) | 500 | Ag2F1 | 14.563 | 69 | −42.87800 |  | 0.0070 |
| VASP | r2scan+rvv10 | 500 | Ag2F1 | 14.563 | 69 | −42.87799 |  | 0.0099 |
| VASP | r2scan+rvv10 (spin) | 500 | Ag2F1 | 14.563 | 69 | −42.87800 |  | 0.0150 |
| VASP | r2scan+rvv10 (spin) | 500 | Ag4F2 | 14.563 | 92 | −85.75259 |  | 0.0108 |
| VASP | r2scan+rvv10 | 600 | Ag2F1 | 14.563 | 303 | −42.91053 | −0.034 | 0.0087 |
| VASP | r2scan+rvv10 (spin) | 500 | Cs2Ag2Br4 | 34.313 | 9 | −152.26683 |  | 0.0739 |
| VASP | r2scan+rvv10 | 600 | Cs2Ag2Br4 | 33.064 | 6 | −152.33108 | 0.025 | 0.0065 |
| VASP | r2scan+rvv10 | 600 | Cs2Ag2Br4 | 33.064 | 24 | −152.33497 | 0.032 | 0.0064 |
| VASP | r2scan+rvv10 (spin) | 500 | Cs4Rb1F5 | 26.199 | 6 | −163.98802 |  | 0.0157 |
| VASP | r2scan+rvv10 | 600 | Cs4Rb1F5 | 25.496 | 6 | −163.99373 | 0.016 | 0.0024 |
| VASP | r2scan+rvv10 | 600 | Cs4Rb1F5 | 25.496 | 18 | −163.99462 | −0.001 | 0.0021 |
| VASP | r2scan+rvv10 (spin) | 500 | Cs1Rb4F5 | 23.221 | 12 | −132.83065 |  | 0.0466 |
| VASP | r2scan+rvv10 | 600 | Cs1Rb4F5 | 22.775 | 9 | −132.82923 | 0.008 | 0.0039 |
| VASP | r2scan+rvv10 | 600 | Cs1Rb4F5 | 22.775 | 35 | −132.82945 | −0.002 | 0.0044 |
| VASP | r2scan+rvv10 (spin) | 500 | Cs1Rb1F2 | 24.596 | 8 | −59.36268 |  | 0.0275 |
| VASP | r2scan+rvv10 | 600 | Cs1Rb1F2 | 24.063 | 8 | −59.36202 | 0.004 | 0.0001 |
| VASP | r2scan+rvv10 | 600 | Cs1Rb1F2 | 24.063 | 32 | −59.36243 | 0.029 | 0.0003 |
| VASP | r2scan+rvv10 (spin) | 500 | Cs1Rb2F3 | 23.927 | 15 | −83.83776 |  | 0.0212 |
| VASP | r2scan+rvv10 | 600 | Cs1Rb2F3 | 23.451 | 8 | −83.83438 | −0.062 | 0.0208 |
| VASP | r2scan+rvv10 | 600 | Cs1Rb2F3 | 23.451 | 31 | −83.83483 | −0.054 | 0.0209 |
| VASP | r2scan+rvv10 (spin) | 500 | Cs2Rb1F3 | 25.562 | 12 | −94.22785 |  | 0.0186 |
| VASP | r2scan+rvv10 | 600 | Cs2Rb1F3 | 24.880 | 8 | −94.23006 | 0.012 | 0.0015 |
| VASP | r2scan+rvv10 | 600 | Cs2Rb1F3 | 24.880 | 30 | −94.23100 | 0.002 | 0.0015 |
